# Phonons of AuI3 in DFT: Au5I4Cl

Calculated with VASP (r²SCAN+rVV10) and phonopy.

## The displacements

| Run | Atom | Displacement (Å) | Energy above the undisplaced cell (meV) | Restoring force over displacement (eV/Å²) | Electronic steps |
| --- | --- | --- | --- | --- | --- |
| 1 | I 1 | −0.0200 0.0000 0.0000 | 1.54 | 6.658 | 12 |
| 2 | I 1 | −0.0071 0.0000 −0.0187 | 0.24 | 1.962 | 12 |
| 3 | I 1 | 0.0000 −0.0200 0.0000 | 1.26 | 3.737 | 12 |
| 4 | I 5 | −0.0200 0.0000 0.0000 | 0.02 | 3.585 | 5 |
| 5 | I 5 | −0.0071 0.0000 −0.0187 | 0.17 | 1.569 | 12 |
| 6 | I 5 | 0.0000 −0.0200 0.0000 | 0.67 | 6.084 | 12 |
| 7 | I 9 | −0.0200 0.0000 0.0000 | 1.41 | 7.931 | 40 |
| 8 | I 9 | −0.0071 0.0000 −0.0187 | 0.05 | 2.327 | 12 |
| 9 | I 9 | 0.0000 −0.0200 0.0000 | 0.88 | 7.075 | 12 |
| 10 | I 13 | −0.0200 0.0000 0.0000 | 0.61 | 3.724 | 12 |
| 11 | I 13 | −0.0071 0.0000 −0.0187 | 0.43 | 2.027 | 12 |
| 12 | I 13 | 0.0000 −0.0200 0.0000 | 1.17 | 6.530 | 12 |
| 13 | I 17 | −0.0200 0.0000 0.0000 | 1.53 | 5.948 | 12 |
| 14 | I 17 | −0.0071 0.0000 −0.0187 | 0.51 | 1.953 | 12 |
| 15 | I 17 | 0.0000 −0.0200 0.0000 | 0.55 | 3.309 | 12 |
| 16 | I 21 | −0.0200 0.0000 0.0000 | 1.51 | 8.005 | 5 |
| 17 | I 21 | −0.0071 0.0000 −0.0187 | 0.94 | 2.656 | 12 |
| 18 | I 21 | 0.0000 −0.0200 0.0000 | 1.38 | 7.088 | 12 |
| 19 | Au 25 | −0.0200 0.0000 0.0000 | 3.26 | 14.535 | 40 |
| 20 | Au 25 | −0.0071 0.0000 −0.0187 | 0.83 | 4.179 | 13 |
| 21 | Au 25 | 0.0000 −0.0200 0.0000 | 2.83 | 14.315 | 40 |
| 22 | Au 29 | −0.0200 0.0000 0.0000 | 2.31 | 14.170 | 17 |
| 23 | Au 29 | −0.0071 0.0000 −0.0187 | 0.64 | 4.257 | 5 |
| 24 | Au 29 | 0.0000 −0.0200 0.0000 | 2.09 | 14.025 | 12 |
| 25 | I 1 | 0.0200 0.0000 −0.0000 | 1.01 | 6.150 | 12 |
| 26 | I 1 | 0.0071 0.0000 0.0187 | 0.53 | 1.971 | 12 |
| 27 | I 1 | 0.0000 0.0200 0.0000 | 0.23 | 3.780 | 12 |
| 28 | I 5 | 0.0200 0.0000 −0.0000 | 1.45 | 3.637 | 5 |
| 29 | I 5 | 0.0071 0.0000 0.0187 | 0.45 | 1.568 | 12 |
| 30 | I 5 | 0.0000 0.0200 0.0000 | 1.84 | 6.518 | 12 |
| 31 | I 9 | 0.0200 0.0000 −0.0000 | 1.75 | 7.725 | 5 |
| 32 | I 9 | 0.0071 0.0000 0.0187 | 0.87 | 2.318 | 12 |
| 33 | I 9 | 0.0000 0.0200 0.0000 | 2.01 | 7.416 | 12 |
| 34 | I 13 | 0.0200 0.0000 −0.0000 | 0.85 | 3.637 | 12 |
| 35 | I 13 | 0.0071 0.0000 0.0187 | 0.38 | 2.047 | 12 |
| 36 | I 13 | 0.0000 0.0200 0.0000 | 1.52 | 6.973 | 12 |
| 37 | I 17 | 0.0200 0.0000 −0.0000 | 0.94 | 6.458 | 12 |
| 38 | I 17 | 0.0071 0.0000 0.0187 | 0.26 | 1.908 | 12 |
| 39 | I 17 | 0.0000 0.0200 0.0000 | 0.78 | 3.386 | 12 |
| 40 | I 21 | 0.0200 0.0000 −0.0000 | 1.76 | 8.211 | 40 |
| 41 | I 21 | 0.0071 0.0000 0.0187 | 0.12 | 2.666 | 12 |
| 42 | I 21 | 0.0000 0.0200 0.0000 | 1.40 | 6.843 | 12 |
| 43 | Au 25 | 0.0200 0.0000 −0.0000 | 2.61 | 14.689 | 40 |
| 44 | Au 25 | 0.0071 0.0000 0.0187 | 0.83 | 4.127 | 12 |
| 45 | Au 25 | 0.0000 0.0200 0.0000 | 2.93 | 14.360 | 40 |
| 46 | Au 29 | 0.0200 0.0000 −0.0000 | 3.35 | 14.153 | 12 |
| 47 | Au 29 | 0.0071 0.0000 0.0187 | 1.09 | 4.282 | 5 |
| 48 | Au 29 | 0.0000 0.0200 0.0000 | 3.49 | 14.043 | 16 |

## The run that the report quotes

```
DAV:  34    -0.981293755464E+03    0.19136E-07   -0.64254E-08  1080   0.204E-03    0.379E-03
DAV:  35    -0.981293755457E+03    0.72978E-08   -0.40351E-08  1080   0.173E-03    0.318E-03
DAV:  36    -0.981293755452E+03    0.48894E-08   -0.32521E-08  1080   0.134E-03    0.237E-03
DAV:  37    -0.981293755442E+03    0.10252E-07   -0.20295E-08  1080   0.129E-03    0.199E-03
DAV:  38    -0.981293755442E+03   -0.36380E-10   -0.15511E-08  1080   0.935E-04    0.130E-03
DAV:  39    -0.981293755430E+03    0.11853E-07   -0.10108E-08  1080   0.915E-04    0.924E-04
DAV:  40    -0.981293755425E+03    0.47148E-08   -0.71963E-09  1080   0.700E-04
   1 F= -.98129376E+03 E0= -.98129376E+03  d E =-.575763E-53
```

```
  FREE ENERGIE OF THE ION-ELECTRON SYSTEM (eV)
  ---------------------------------------------------
  free  energy   TOTEN  =      -981.29375543 eV

  energy  without entropy=     -981.29375543  energy(sigma->0) =     -981.29375543
 POSITION                                       TOTAL-FORCE (eV/Angst)
 -----------------------------------------------------------------------------------
     -0.88721    -16.86259     -2.25196         0.129004     -0.028467     -0.014493
     -4.15825     -5.87990     -1.49064        -0.012403      0.025081      0.012295
     -9.20371     -5.10280     -5.23325        -0.012256     -0.025607      0.012226
     -5.93267    -16.08550     -5.99456         0.011848     -0.025576     -0.011411
     -4.59405    -17.86643     -2.26071         0.014082      0.021430      0.007576
     -7.70593     -6.88374     -1.47195         0.036516     -0.028013     -0.005752
     -5.49686     -4.09896     -5.22450         0.035736      0.028170     -0.005651
     -2.38499    -15.08166     -6.01326        -0.036615      0.028398      0.005191
     -6.93035    -19.62626     -5.61404        -0.009124     -0.027496     -0.017621
     -8.20603     -8.64356     -5.61377         0.009458     -0.027615      0.017969
     -3.16057     -2.33914     -1.87116         0.009010      0.027344      0.017934
     -1.88489    -13.32184     -1.87144         0.036653      0.079627     -0.010092
     -7.76034     -1.41475     -5.42542        -0.005596     -0.008312      0.003776
     -7.37603    -12.39745     -5.80239         0.005646     -0.007922     -0.004167
     -2.33057    -20.55065     -2.05978         0.004592      0.006803     -0.003765
     -2.71489     -9.56795     -1.68282        -0.004532      0.006052      0.003813
     -4.16752     -0.49490     -5.64838         0.015938     -0.005756      0.000325
     -3.71433    -11.47760     -5.58937        -0.015716     -0.005734     -0.000473
     -5.92339    -21.47049     -1.83682        -0.017584      0.006780     -0.000296
     -6.37659    -10.48780     -1.89583         0.017087      0.007277      0.000708
     -3.18920    -18.83704     -6.15348        -0.005413     -0.001300      0.023511
     -4.69264     -7.85434     -5.08428         0.005249     -0.001497     -0.023148
     -6.90171     -3.12836     -1.33173         0.005436      0.001510     -0.022920
     -5.39827    -14.11105     -2.40093         0.081791     -0.046025      0.031520
     -3.18975    -15.61461     -2.19042        -0.276910      0.003062     -0.019263
     -1.83571     -4.63191     -1.55221        -0.016200     -0.001715      0.006651
     -6.88117     -6.35079     -5.29481        -0.016684      0.002335      0.006639
     -8.25521    -17.33349     -5.93300         0.017424      0.001589     -0.009121
     -4.08740    -11.79478     -1.96179        -0.033924     -0.039468     -0.004134
     -0.95806     -0.81208     -1.78081         0.027631     -0.033888      0.002078
     -6.00352    -10.17062     -5.52341         0.025923      0.034673      0.002488
     -9.13286    -21.15331     -5.70440        -0.026066      0.034259     -0.002390
 -----------------------------------------------------------------------------------
    total drift:                               -0.000063     -0.000046      0.000331
```

## Frequencies at the wave vectors that the supercell holds, in THz

Further known sources of error: the electrons' incomplete convergence.
